# Searches of neighbouring compositions: Ca3Sc2Cr2S3F18

DFT here is VASP in r²SCAN+rVV10. “The potential” is a learned interatomic potential.

Sc2CrF9, as DFT relaxed it:
P-3c1; a 5.111, b 5.111, c 13.853, α 90.0, β 90.0, γ 120.0
Sc 4d 0.333 0.667 0.163
Cr 2b 0.000 0.000 0.500
F 6f 0.374 0.000 0.750
F 12g 0.038 0.717 0.580
Sc has 6 F at 2.01–2.02 Å; Cr has 6 F at 1.91 Å.

The relaxation of Sc2CrF9 on the coarser k-mesh, printed by the script:
step   energy/eV  volume/Å³  force/(eV/Å)  pressure/GPa  cycles
   1  -231.32572     335.75        0.0574         0.241      22
   2  -231.35907    329.074        0.0522         0.324      13
   3  -231.39668     319.88        0.0229          0.02      14
   4  -231.40876    311.753        0.0229        -0.198      14
   5  -231.41194    313.372        0.0042        -0.042      15

VASP's OSZICAR for Sc2CrF9, on the final 5×5×2 k-mesh:
       N       E                     dE             d eps       ncg     rms          rms(c)
DAV:   1     0.559802287326E+04    0.55980E+04   -0.93369E+04  5648   0.206E+03
DAV:   2     0.104989500010E+04   -0.45481E+04   -0.43352E+04  7184   0.124E+03
DAV:   3    -0.130370507385E+03   -0.11803E+04   -0.11086E+04  9752   0.640E+02
DAV:   4    -0.327872891137E+03   -0.19750E+03   -0.19184E+03 10240   0.325E+02
DAV:   5    -0.348316145081E+03   -0.20443E+02   -0.20128E+02 10200   0.114E+02
DAV:   6    -0.351179616168E+03   -0.28635E+01   -0.28049E+01 10240   0.411E+01    0.351E+01
DAV:   7    -0.242054138786E+03    0.10913E+03   -0.38336E+01  8528   0.644E+01    0.226E+01
DAV:   8    -0.230762480562E+03    0.11292E+02   -0.45199E+01  9760   0.545E+01    0.129E+01
DAV:   9    -0.231178434173E+03   -0.41595E+00   -0.93810E+00  9744   0.186E+01    0.111E+01
DAV:  10    -0.231262528750E+03   -0.84095E-01   -0.36623E+00  9832   0.141E+01    0.352E+00
DAV:  11    -0.231406613952E+03   -0.14409E+00   -0.75720E-01  9536   0.732E+00    0.171E+00
DAV:  12    -0.231412091021E+03   -0.54771E-02   -0.13463E-01  9752   0.456E+00    0.790E-01
DAV:  13    -0.231412997094E+03   -0.90607E-03   -0.30867E-02  9640   0.153E+00    0.521E-01
DAV:  14    -0.231410617782E+03    0.23793E-02   -0.16792E-02  9168   0.111E+00    0.152E-01
DAV:  15    -0.231411001316E+03   -0.38353E-03   -0.27127E-03  9632   0.674E-01    0.996E-02
DAV:  16    -0.231410915168E+03    0.86148E-04   -0.68371E-04  9608   0.336E-01    0.457E-02
DAV:  17    -0.231410946109E+03   -0.30940E-04   -0.14099E-04  9312   0.133E-01    0.268E-02
DAV:  18    -0.231410935537E+03    0.10572E-04   -0.12674E-05  4536   0.559E-02    0.157E-02
DAV:  19    -0.231410931779E+03    0.37583E-05   -0.50759E-05  6784   0.692E-02
   1 F= -.23141093E+03 E0= -.23141093E+03  d E =-.782788E-30  mag=     6.0000

ScCr2F9, as DFT relaxed it:
C2/c; a 9.496, b 4.946, c 12.311, α 90.0, β 94.1, γ 90.0
Sc 4a 0.000 0.000 0.000
Cr 8f 0.834 0.502 0.172
F 8f 0.728 0.182 0.203
F 8f 0.937 0.810 0.133
F 8f 0.672 0.633 0.088
F 8f 0.892 0.327 0.044
F 4e 0.000 0.363 0.250
Sc has 6 F at 2.01 Å; Cr has 6 F at 1.89–1.93 Å.

The relaxation of ScCr2F9 on the coarser k-mesh, printed by the script:
step   energy/eV  volume/Å³  force/(eV/Å)  pressure/GPa  cycles
   1  -227.94005    303.451        0.1632         0.505      19
   2  -227.98812    297.409        0.1436         0.663      13
   3  -228.02998    289.763        0.0427         0.138      15
   4  -228.03042    288.386        0.0131         0.053      12

VASP's OSZICAR for ScCr2F9, on the final 5×5×2 k-mesh:
       N       E                     dE             d eps       ncg     rms          rms(c)
DAV:   1     0.623209918127E+04    0.62321E+04   -0.95971E+04 10544   0.225E+03
DAV:   2     0.120338835502E+04   -0.50287E+04   -0.48068E+04 12800   0.125E+03
DAV:   3    -0.676630156938E+02   -0.12711E+04   -0.11810E+04 17772   0.703E+02
DAV:   4    -0.309774420037E+03   -0.24211E+03   -0.22898E+03 18928   0.373E+02
DAV:   5    -0.340783734123E+03   -0.31009E+02   -0.30293E+02 19008   0.188E+02
DAV:   6    -0.345362129984E+03   -0.45784E+01   -0.44771E+01 19008   0.760E+01    0.390E+01
DAV:   7    -0.237205228295E+03    0.10816E+03   -0.54637E+01 16256   0.882E+01    0.247E+01
DAV:   8    -0.226840870949E+03    0.10364E+02   -0.57051E+01 18080   0.702E+01    0.156E+01
DAV:   9    -0.227762686807E+03   -0.92182E+00   -0.74487E+00 18168   0.296E+01    0.140E+01
DAV:  10    -0.228164856005E+03   -0.40217E+00   -0.41746E+00 17968   0.190E+01    0.473E+00
DAV:  11    -0.228009823322E+03    0.15503E+00   -0.11649E+00 18536   0.193E+01    0.228E+00
DAV:  12    -0.228042666510E+03   -0.32843E-01   -0.27661E-01 18504   0.564E+00    0.106E+00
DAV:  13    -0.228031284681E+03    0.11382E-01   -0.88400E-02 17680   0.474E+00    0.323E-01
DAV:  14    -0.228030688911E+03    0.59577E-03   -0.10578E-02 18672   0.178E+00    0.164E-01
DAV:  15    -0.228031121976E+03   -0.43306E-03   -0.16678E-03 18360   0.467E-01    0.838E-02
DAV:  16    -0.228031241494E+03   -0.11952E-03   -0.33548E-04 17704   0.246E-01    0.455E-02
DAV:  17    -0.228031281338E+03   -0.39844E-04   -0.78461E-05 12880   0.165E-01    0.151E-02
DAV:  18    -0.228031276502E+03    0.48360E-05   -0.46934E-05 11520   0.922E-02
   1 F= -.22803128E+03 E0= -.22803128E+03  d E =-.284115E-28  mag=    12.0000

ScCr3F12, as DFT relaxed it:
R-3; a 4.923, b 4.923, c 54.128, α 90.0, β 90.0, γ 120.0
Sc 6c 0.333 0.667 0.043
Cr 6c 0.667 0.333 0.207
Cr 6c 0.000 0.000 0.247
Cr 3b 0.333 0.667 0.167
Cr 3a 0.000 0.000 0.000
F 18f 0.969 0.666 0.227
F 18f 0.300 0.333 0.146
F 18f 0.641 0.011 0.065
F 18f 0.646 0.012 0.313
Sc has 6 F at 2.01–2.02 Å; Cr has 6 F at 1.90–1.91 Å.

The relaxation of ScCr3F12 on the coarser k-mesh, printed by the script:
step   energy/eV  volume/Å³  force/(eV/Å)  pressure/GPa  cycles
   1   -302.7978    393.099        0.1518         0.675      23
   2  -302.85692    385.273         0.136         0.915      13
   3  -302.90333    376.769        0.0282         0.297      14
   4  -302.90227    377.619        0.0069         0.102      15
   5  -302.90122    380.412        0.0275        -0.333      14
   6  -302.90503    378.678        0.0064        -0.082      13

VASP's OSZICAR for ScCr3F12, on the final 6×6×2 k-mesh:
       N       E                     dE             d eps       ncg     rms          rms(c)
DAV:   1     0.859019236772E+04    0.85902E+04   -0.12742E+05 21880   0.231E+03
DAV:   2     0.172288219533E+04   -0.68673E+04   -0.65683E+04 26240   0.127E+03
DAV:   3    -0.351828391358E+02   -0.17581E+04   -0.16298E+04 36864   0.739E+02
DAV:   4    -0.395422930053E+03   -0.36024E+03   -0.33651E+03 39160   0.411E+02
DAV:   5    -0.448803437139E+03   -0.53381E+02   -0.51729E+02 39424   0.227E+02
DAV:   6    -0.457968676784E+03   -0.91652E+01   -0.89056E+01 39408   0.978E+01    0.467E+01
DAV:   7    -0.313756231092E+03    0.14421E+03   -0.86903E+01 35000   0.100E+02    0.290E+01
DAV:   8    -0.301414519201E+03    0.12342E+02   -0.65749E+01 37568   0.653E+01    0.187E+01
DAV:   9    -0.302442599262E+03   -0.10281E+01   -0.92381E+00 37752   0.291E+01    0.167E+01
DAV:  10    -0.302903096026E+03   -0.46050E+00   -0.51077E+00 37280   0.157E+01    0.426E+00
DAV:  11    -0.302884252835E+03    0.18843E-01   -0.11752E+00 38496   0.165E+01    0.243E+00
DAV:  12    -0.302909712567E+03   -0.25460E-01   -0.20190E-01 38384   0.468E+00    0.856E-01
DAV:  13    -0.302904890586E+03    0.48220E-02   -0.51511E-02 37664   0.337E+00    0.390E-01
DAV:  14    -0.302903510302E+03    0.13803E-02   -0.10379E-02 38464   0.167E+00    0.177E-01
DAV:  15    -0.302903831753E+03   -0.32145E-03   -0.30505E-03 38792   0.635E-01    0.971E-02
DAV:  16    -0.302903771467E+03    0.60286E-04   -0.65341E-04 37824   0.303E-01    0.643E-02
DAV:  17    -0.302903585089E+03    0.18638E-03   -0.24650E-04 34280   0.276E-01    0.233E-02
DAV:  18    -0.302903474147E+03    0.11094E-03   -0.19502E-04 33888   0.200E-01    0.249E-02
DAV:  19    -0.302903420383E+03    0.53764E-04   -0.94408E-05 27336   0.144E-01    0.234E-02
DAV:  20    -0.302903363241E+03    0.57142E-04   -0.26462E-05 18216   0.196E-01    0.974E-03
DAV:  21    -0.302903376038E+03   -0.12797E-04   -0.23925E-04 32888   0.136E-01    0.962E-03
DAV:  22    -0.302903384838E+03   -0.87998E-05   -0.98575E-05 27088   0.940E-02    0.730E-03
DAV:  23    -0.302903385000E+03   -0.16190E-06   -0.50838E-06 13800   0.349E-02
   1 F= -.30290338E+03 E0= -.30290338E+03  d E =-.170619E-29  mag=    18.0000

Sc3CrF12, as DFT relaxed it:
R32; a 5.140, b 5.140, c 55.672, α 90.0, β 90.0, γ 120.0
Sc 6c 0.333 0.667 0.855
Sc 6c 0.667 0.333 0.898
Sc 6c 0.000 0.000 0.688
Cr 6c 0.000 0.000 0.938
F 18f 0.679 0.960 0.958
F 9e 0.296 0.962 0.833
F 18f 0.999 0.626 0.876
F 18f 0.960 0.281 0.918
F 9d 0.623 0.623 0.000
Sc has 6 F at 2.01–2.02 Å; Cr has 6 F at 1.91 Å.

The relaxation of Sc3CrF12 on the coarser k-mesh, printed by the script:
step   energy/eV  volume/Å³  force/(eV/Å)  pressure/GPa  cycles
   1  -309.52675    458.608         0.149         0.244      21
   2  -309.56841    449.489        0.1412         0.327      14
   3  -309.61937    438.161        0.1243         0.101      13
   4  -309.63845    428.169        0.0737        -0.174      14
   5  -309.64514    424.608        0.0217        -0.065      13

VASP's OSZICAR for Sc3CrF12, on the final 5×5×2 k-mesh:
       N       E                     dE             d eps       ncg     rms          rms(c)
DAV:   1     0.733046369869E+04    0.73305E+04   -0.12490E+05 13128   0.203E+03
DAV:   2     0.133658165300E+04   -0.59939E+04   -0.57211E+04 16808   0.123E+03
DAV:   3    -0.175782078533E+03   -0.15124E+04   -0.14175E+04 23112   0.623E+02
DAV:   4    -0.437446823848E+03   -0.26166E+03   -0.25474E+03 24192   0.319E+02
DAV:   5    -0.465871959209E+03   -0.28425E+02   -0.27958E+02 24120   0.113E+02
DAV:   6    -0.470013338422E+03   -0.41414E+01   -0.40704E+01 24192   0.419E+01    0.390E+01
DAV:   7    -0.324673934421E+03    0.14534E+03   -0.47906E+01 21104   0.607E+01    0.254E+01
DAV:   8    -0.309265698376E+03    0.15408E+02   -0.53186E+01 22808   0.483E+01    0.139E+01
DAV:   9    -0.309314847162E+03   -0.49149E-01   -0.14099E+01 23144   0.195E+01    0.118E+01
DAV:  10    -0.309393319732E+03   -0.78473E-01   -0.42659E+00 23296   0.146E+01    0.400E+00
DAV:  11    -0.309653077086E+03   -0.25976E+00   -0.13150E+00 23280   0.642E+00    0.184E+00
DAV:  12    -0.309636234441E+03    0.16843E-01   -0.25109E-01 23040   0.610E+00    0.961E-01
DAV:  13    -0.309651939777E+03   -0.15705E-01   -0.50769E-02 22440   0.183E+00    0.809E-01
DAV:  14    -0.309644200374E+03    0.77394E-02   -0.43147E-02 22392   0.163E+00    0.225E-01
DAV:  15    -0.309644034136E+03    0.16624E-03   -0.61548E-03 22288   0.883E-01    0.126E-01
DAV:  16    -0.309643887051E+03    0.14708E-03   -0.12864E-03 22752   0.411E-01    0.511E-02
DAV:  17    -0.309643868193E+03    0.18858E-04   -0.47370E-04 23224   0.165E-01    0.558E-02
DAV:  18    -0.309643789611E+03    0.78582E-04   -0.17506E-04 20352   0.113E-01    0.159E-02
DAV:  19    -0.309643763998E+03    0.25613E-04   -0.12522E-05 10544   0.761E-02    0.104E-02
DAV:  20    -0.309643741392E+03    0.22606E-04   -0.38319E-05 13832   0.724E-02    0.594E-03
DAV:  21    -0.309643724825E+03    0.16567E-04   -0.27459E-05 11760   0.950E-02    0.543E-03
DAV:  22    -0.309643731068E+03   -0.62430E-05   -0.10939E-04 16560   0.658E-02    0.514E-03
DAV:  23    -0.309643731996E+03   -0.92844E-06   -0.17369E-05 10800   0.481E-02
   1 F= -.30964373E+03 E0= -.30964373E+03  d E =-.152401E-32  mag=     6.0000

ScF3, as DFT relaxed it:
Pm-3m; a 4.020, b 4.020, c 4.020, α 90.0, β 90.0, γ 90.0
Sc 1a 0.000 0.000 0.000
F 3d 0.500 0.000 0.000
Sc has 6 F at 2.01 Å.

The relaxation of ScF3 on the coarser k-mesh, printed by the script:
step  energy/eV  volume/Å³  force/(eV/Å)  pressure/GPa  cycles
   1   -39.0897     65.407             0        -0.666       8
   2  -39.09026      64.97             0         0.003      13

VASP's OSZICAR for ScF3, on the final 6×6×6 k-mesh:
       N       E                     dE             d eps       ncg     rms          rms(c)
DAV:   1    -0.391117558429E+02   -0.39112E+02   -0.61079E-01  1632   0.141E+01    0.864E-01
DAV:   2    -0.390919111793E+02    0.19845E-01   -0.29354E-02  2064   0.333E+00    0.335E-01
DAV:   3    -0.390914328415E+02    0.47834E-03   -0.44104E-03  1808   0.729E-01    0.169E-01
DAV:   4    -0.390912915753E+02    0.14127E-03   -0.81112E-04  2288   0.373E-01    0.416E-02
DAV:   5    -0.390912138432E+02    0.77732E-04   -0.10430E-04  2256   0.118E-01    0.235E-02
DAV:   6    -0.390912141220E+02   -0.27888E-06   -0.15145E-05  2304   0.779E-02    0.347E-03
DAV:   7    -0.390912017815E+02    0.12341E-04   -0.58770E-07  1248   0.807E-03    0.146E-03
DAV:   8    -0.390911996661E+02    0.21154E-05   -0.19181E-07  1312   0.615E-03    0.175E-04
DAV:   9    -0.390911992867E+02    0.37937E-06   -0.67053E-08  1008   0.404E-03
   1 F= -.39091199E+02 E0= -.39091199E+02  d E =-.122971E-53

CrF3, as DFT relaxed it:
R-3c; a 4.829, b 4.829, c 13.289, α 90.0, β 90.0, γ 120.0
Cr 6b 0.000 0.000 0.000
F 18e 0.025 0.333 0.083
Cr has 6 F at 1.91 Å.

The relaxation of CrF3 on the coarser k-mesh, printed by the script:
step  energy/eV  volume/Å³  force/(eV/Å)  pressure/GPa  cycles
   1  -74.87166       92.6        0.0306        -1.884      17
   2  -74.88295     90.758         0.038        -1.148      14
   3  -74.88635     89.455        0.0017         0.095      12

VASP's OSZICAR for CrF3, on the final 7×6×5 k-mesh:
       N       E                     dE             d eps       ncg     rms          rms(c)
DAV:   1     0.160756521656E+04    0.16076E+04   -0.38498E+04 26792   0.232E+03
DAV:   2     0.158687818863E+03   -0.14489E+04   -0.13729E+04 29272   0.119E+03
DAV:   3    -0.947227864367E+02   -0.25341E+03   -0.23731E+03 39776   0.500E+02
DAV:   4    -0.112937552596E+03   -0.18215E+02   -0.17693E+02 39664   0.155E+02
DAV:   5    -0.113620374778E+03   -0.68282E+00   -0.66394E+00 38816   0.279E+01
DAV:   6    -0.113670516582E+03   -0.50142E-01   -0.49382E-01 39360   0.690E+00    0.252E+01
DAV:   7    -0.772682243605E+02    0.36402E+02   -0.21874E+01 33232   0.896E+01    0.154E+01
DAV:   8    -0.747028092217E+02    0.25654E+01   -0.19877E+01 40320   0.809E+01    0.112E+01
DAV:   9    -0.748043364366E+02   -0.10153E+00   -0.75939E-01 37416   0.205E+01    0.941E+00
DAV:  10    -0.748267570404E+02   -0.22421E-01   -0.11099E+00 32536   0.142E+01    0.304E+00
DAV:  11    -0.748766979433E+02   -0.49941E-01   -0.16317E-01 35000   0.837E+00    0.136E+00
DAV:  12    -0.748848064431E+02   -0.81085E-02   -0.25023E-02 38448   0.333E+00    0.428E-01
DAV:  13    -0.748861282950E+02   -0.13219E-02   -0.33031E-03 38344   0.158E+00    0.260E-01
DAV:  14    -0.748862405221E+02   -0.11223E-03   -0.99994E-04 39248   0.972E-01    0.469E-02
DAV:  15    -0.748862645996E+02   -0.24078E-04   -0.10221E-04 38224   0.129E-01    0.460E-02
DAV:  16    -0.748862665925E+02   -0.19929E-05   -0.12610E-05 25296   0.608E-02
   1 F= -.74886267E+02 E0= -.74886267E+02  d E =-.116060E-66  mag=     6.0000

F, as DFT relaxed it:
C2/c; a 4.897, b 3.248, c 6.454, α 90.0, β 90.3, γ 90.0
F 8f 0.250 0.153 0.403
.

The relaxation of F on the coarser k-mesh, printed by the script:
step  energy/eV  volume/Å³  force/(eV/Å)  pressure/GPa  cycles
   1  -11.46921     64.891        0.2517         -0.49       9
   2  -11.47731     63.601        0.2609        -0.461      11
   3  -11.50383     59.038        0.2627        -0.284       9
   4  -11.52459     53.914        0.2438         0.162       8
   5  -11.52902     50.344        0.1375         0.698       9
   6  -11.53162     51.706        0.0215        -0.104      10
   7    -11.532     51.664        0.0271         -0.13      10
   8  -11.53315      51.13         0.053        -0.134       9
   9  -11.53276     50.848        0.0136         0.065       9
  10  -11.53375     51.375        0.0321          0.07       9
  11  -11.53367     51.364         0.029        -0.116      10
  12  -11.53381     51.331        0.0025        -0.001      10

VASP's OSZICAR for F, on the final 12×12×5 k-mesh:
       N       E                     dE             d eps       ncg     rms          rms(c)
DAV:   1    -0.115342276507E+02   -0.11534E+02   -0.59363E-01 11192   0.128E+01    0.487E-01
DAV:   2    -0.115349941301E+02   -0.76648E-03   -0.16588E-02 15028   0.133E+00    0.302E-01
DAV:   3    -0.115353210069E+02   -0.32688E-03   -0.26008E-03 15972   0.687E-01    0.821E-02
DAV:   4    -0.115352641374E+02    0.56870E-04   -0.61867E-05 18148   0.125E-01    0.510E-02
DAV:   5    -0.115352414338E+02    0.22704E-04   -0.94363E-05 17316   0.166E-01    0.502E-03
DAV:   6    -0.115352425618E+02   -0.11280E-05   -0.10299E-06  9624   0.115E-02
   1 F= -.11535243E+02 E0= -.11535243E+02  d E =-.145215E-12

Sc, as DFT relaxed it:
P63/mmc; a 3.320, b 3.320, c 5.156, α 90.0, β 90.0, γ 120.0
Sc 2c 0.333 0.667 0.250
Sc has 12 neighbours at 3.21–3.32 Å.

The relaxation of Sc on the coarser k-mesh, printed by the script:
step  energy/eV  volume/Å³  force/(eV/Å)  pressure/GPa  cycles
   1  -27.06663     50.782             0         -1.49       7
   2  -27.07358     49.773             0        -0.437       9
   3  -27.07911     48.862             0         0.302       8
   4  -27.08414     49.227             0        -0.002       9

VASP's OSZICAR for Sc, on the final 12×12×7 k-mesh:
       N       E                     dE             d eps       ncg     rms          rms(c)
DAV:   1    -0.270800609267E+02   -0.27080E+02   -0.41828E-01  5960   0.627E+00    0.282E-01
DAV:   2    -0.270831764044E+02   -0.31155E-02   -0.97849E-03  5640   0.138E+00    0.207E-01
DAV:   3    -0.270842426743E+02   -0.10663E-02   -0.22460E-03  6328   0.554E-01    0.594E-02
DAV:   4    -0.270841738081E+02    0.68866E-04   -0.90797E-05  6056   0.142E-01    0.315E-02
DAV:   5    -0.270841407089E+02    0.33099E-04   -0.14186E-04  5832   0.147E-01    0.460E-03
DAV:   6    -0.270841395298E+02    0.11791E-05   -0.62258E-06  5912   0.473E-02    0.110E-03
DAV:   7    -0.270841399511E+02   -0.42133E-06   -0.15835E-07  3176   0.839E-03
   1 F= -.27084140E+02 E0= -.27074973E+02  d E =-.183330E-01

The lowest states of the two searches for ScCrF6, in the potential:
group  atoms  Å³/atom  meV/atom
R-3        8    13.39       0.0
R-3        8    13.39       0.0
P21/c     16    13.68       1.1
P21/c     16    13.69       1.1
R32       32    13.26       2.6
R32       32    13.23       2.6
R3        32    13.26       2.6
R3        32    13.26       2.6
P1        32    13.29       2.8
C2        32    13.29       2.9
P3        24    13.21       3.5
P1        24    13.26       3.8

The lowest of them:
R-3; a 5.227, b 5.227, c 13.579, α 90.0, β 90.0, γ 120.0
Sc 3b 0.333 0.667 0.167
Cr 3a 0.000 0.000 0.000
F 18f 0.989 0.593 0.252
Sc has 6 F at 2.01 Å; Cr has 6 F at 1.90 Å.

The lowest states of the two searches for ScCr3F12, in the potential:
group  atoms  Å³/atom  meV/atom
R-3       32    12.28       0.0
R-3       32    12.30       0.0
R32       32    12.31       0.1
R32       32    12.29       0.1
R-3       16    12.31       0.2
R-3       16    12.30       0.2
P-1       16    12.33       0.3
P-1       16    12.33       0.3
P-1       32    12.33       0.5
P-1       32    12.31       1.6
P-1       32    12.30       1.6
P-1       32    12.31       1.9

The lowest of them:
R-3; a 5.033, b 5.033, c 53.751, α 90.0, β 90.0, γ 120.0
Sc 6c 0.333 0.667 0.043
Cr 6c 0.667 0.333 0.207
Cr 6c 0.000 0.000 0.247
Cr 3b 0.333 0.667 0.167
Cr 3a 0.000 0.000 0.000
F 18f 0.950 0.666 0.227
F 18f 0.281 0.333 0.146
F 18f 0.624 0.011 0.065
F 18f 0.628 0.011 0.313
Sc has 6 F at 2.01 Å; Cr has 6 F at 1.90 Å.

The lowest states of the two searches for Sc3CrF12, in the potential:
group  atoms  Å³/atom  meV/atom
R32       32    14.33       0.0
R-3       32    14.34       0.0
R-3       16    14.33       0.0
R-3       16    14.35       0.0
P-1       16    14.38       0.4
P-1       16    14.40       0.4
C2        32    14.38       0.4
C2        32    14.39       0.4
P-1       32    14.39       0.5
P-1       32    14.57       0.7
P-1       32    14.59       0.7
P-1       64    14.51       1.0

The lowest of them:
R32; a 5.368, b 5.368, c 55.141, α 90.0, β 90.0, γ 120.0
Sc 6c 0.333 0.667 0.855
Sc 6c 0.667 0.333 0.898
Sc 6c 0.000 0.000 0.688
Cr 6c 0.000 0.000 0.938
F 18f 0.678 0.921 0.958
F 9e 0.258 0.924 0.833
F 18f 0.999 0.588 0.876
F 18f 0.921 0.243 0.918
F 9d 0.584 0.584 0.000
Sc has 6 F at 2.01 Å; Cr has 6 F at 1.90 Å.

The lowest states of the two searches for ScCr2F9, in the potential:
group  atoms  Å³/atom  meV/atom
C2/c      24    12.64       0.0
C2/c      24    12.65       0.0
P-3c1     24    12.63       0.1
P-3c1     24    12.64       0.1
P-3       24    12.61       0.1
P-3       24    12.62       0.1
P-1       24    12.63       0.4
P-1       24    12.64       0.4
P-1       24    12.60       1.9
P-1       24    12.60       1.9
P-1       24    12.61       1.9
P-1       24    12.59       1.9

The lowest of them:
C2/c; a 9.444, b 5.096, c 12.624, α 90.0, β 92.7, γ 90.0
Sc 4a 0.000 0.000 0.500
Cr 8f 0.834 0.501 0.671
F 8f 0.732 0.195 0.712
F 8f 0.934 0.798 0.625
F 8f 0.672 0.611 0.588
F 8f 0.896 0.315 0.552
F 4e 0.000 0.388 0.750
Sc has 6 F at 2.01 Å; Cr has 6 F at 1.89–1.92 Å.

The lowest states of the two searches for Sc2CrF9, in the potential:
group  atoms  Å³/atom  meV/atom
P-3c1     24    13.99       0.0
P-3c1     24    13.98       0.0
P-3       24    14.02       0.0
P-3       24    14.02       0.0
C2/c      24    14.02       0.2
C2/c      24    14.01       0.2
P-1       24    14.02       0.4
P-1       24    14.04       0.4
P-3       48    14.51       1.8
P-3       48    14.50       1.8
P-1       24    14.01       1.9
P-1       24    13.98       1.9

The lowest of them:
P-3c1; a 5.315, b 5.315, c 13.722, α 90.0, β 90.0, γ 120.0
Sc 4d 0.333 0.667 0.163
Cr 2b 0.000 0.000 0.500
F 6f 0.408 0.000 0.750
F 12g 0.072 0.750 0.580
Sc has 6 F at 2.01 Å; Cr has 6 F at 1.90 Å.

The lowest states of the two searches for ScF3, in the potential:
group   atoms  Å³/atom  meV/atom
R-3c        8    15.92       0.0
R-3c        8    15.92       0.0
Imma        8    15.98       0.1
Imma        8    16.13       0.1
Imma        8    15.95       0.1
Pm-3m       4    16.22       0.1
Pm-3m       4    16.22       0.1
P6/mmm     12    17.70      11.8
P6/mmm     12    17.70      11.8
R32        24    14.05      12.5
R32        16    13.83      15.2
P-31c      16    13.79      15.4

The lowest of them:
R-3c; a 5.628, b 5.628, c 13.927, α 90.0, β 90.0, γ 120.0
Sc 6b 0.000 0.000 0.500
F 18e 0.874 0.667 0.417
Sc has 6 F at 2.01 Å.
